# A search for the easiest hydrolysis for F1-1: Lu6GeAu

Its self-consistent runs, the preliminary ones and those for corrections included. Energies and band edges depend on the cutoff and k-points, and different programs and functionals share no zero
| Program | Functional | Cutoff (eV) | Cell | Å³/atom | k-points | Energy (eV) | Pressure (GPa) | Largest force (eV/Å) |
| --- | --- | --- | --- | --- | --- | --- | --- | --- |
| VASP | r2scan+rvv10 (spin) | 500 | Lu8Au4 | 23.827 | 10 | −504.61817 |  | 0.2517 |
| VASP | r2scan+rvv10 | 600 | Lu8Au4 | 24.023 | 12 | −504.72582 | −0.119 | 0.0033 |
| VASP | r2scan+rvv10 (spin) | 500 | Lu8Au4 | 24.023 | 24 | −504.65566 |  | 0.0167 |
| VASP | r2scan+rvv10 | 500 | Lu8Au4 | 24.023 | 24 | −504.65564 |  | 0.0161 |
| VASP | r2scan+rvv10 | 600 | Lu8Au4 | 24.023 | 39 | −504.70073 | −0.160 | 0.0161 |
| VASP | r2scan+rvv10 (spin) | 500 | Lu10Ge6 | 22.751 | 6 | −468.22270 |  | 0.0757 |
| VASP | r2scan+rvv10 (spin) | 600 | Lu10Ge6 | 22.595 | 9 | −468.26580 | 0.117 | 0.0100 |
| VASP | r2scan+rvv10 (spin) | 600 | Lu10Ge6 | 22.593 | 9 | −468.26577 | 0.120 | 0.0106 |
| VASP | r2scan+rvv10 (spin) | 500 | Lu10Ge6 | 22.595 | 12 | −468.20030 |  | 0.0264 |
| VASP | r2scan+rvv10 | 500 | Lu10Ge6 | 22.595 | 12 | −468.20021 |  | 0.0359 |
| VASP | r2scan+rvv10 | 600 | Lu10Ge6 | 22.595 | 20 | −468.22580 | 0.204 | 0.0277 |
| VASP | r2scan+rvv10 | 600 | O1H2 | 650.000 | 1 | −15.06425 | −0.002 | 0.0013 |
| VASP | r2scan+rvv10 | 600 | O1H2 | 650.000 | 1 | −15.06426 | −0.002 | 0.0012 |
| VASP | r2scan+rvv10 | 600 | Ge1H4 | 390.000 | 1 | −26.33886 | 0.009 | 0.0054 |
| VASP | r2scan+rvv10 | 600 | Ge1H4 | 390.000 | 1 | −26.33887 | −0.003 | 0.0055 |
| VASP | r2scan+rvv10 (spin) | 500 | Lu16O24 | 13.857 | 3 | −891.04934 |  | 0.0660 |
| VASP | r2scan+rvv10 | 600 | Lu16O24 | 13.928 | 3 | −891.07585 | −0.077 | 0.0140 |
| VASP | r2scan+rvv10 | 600 | Lu16O24 | 13.928 | 7 | −891.07726 | 0.934 | 0.0150 |
